# Thermal conductivity of the lattice: Cs6SrCaEuHg2PbCl18, polymorph F4

The nominal charges in Cs6SrCaEuHg2PbCl18 are Cs +1, Sr +2, Ca +2, Eu +2, Hg +2, Pb +2 and Cl -1.

Thermal conductivity of the lattice of polymorph F4, from three-phonon and isotope scattering in the learned potential (phono3py, relaxation times, with the terms between branches)
Polymorph F4 is an ensemble of orderings, and the values are those of ordering F4-1 (C2, 60 atoms) alone. It stands for 57% of the weight at 300 K, which is its own and that of any other orderings that weren't calculated and are assigned to it. It is periodic, so disorder among the sites isn't included.
| T (K) | Mean over directions (W/(m K)) | Share from coherence between branches |
| --- | --- | --- |
| 100 | 0.484 | 62% |
| 200 | 0.432 | 73% |
| 300 | 0.388 | 79% |
| 600 | 0.314 | 86% |
| 900 | 0.273 | 89% |

At 300 K, in W/(m K)
| Mean | Error bar | Along a | Along b | Along c | Mean with 30 nm grains |
| --- | --- | --- | --- | --- | --- |
| 0.39 | ±0.03 | 0.487 | 0.321 | 0.380 | 0.382 |

Sources of the error bar of ordering F4-1, added in quadrature
| Source | Arithmetic | Change (W/(m K)) |
| --- | --- | --- |
| Mesh, carried on to an endless one | (0.388 − 0.373)/(∛(100/24) − 1) | 0.025 |
| Range of the constants | 0.375 − 0.373 | 0.002 |

Diffusivity κ/C and effusivity √(κC) of ordering F4-1, from the mean conductivity and the harmonic heat capacity
| T (K) | κ (W/(m K)) | C (MJ/(m³ K)) | Diffusivity (mm²/s) | Effusivity (W √s/(m² K)) |
| --- | --- | --- | --- | --- |
| 100 | 0.484 | 1.04 | 0.464 | 710 |
| 300 | 0.388 | 1.26 | 0.308 | 700 |
| 600 | 0.314 | 1.29 | 0.243 | 640 |

The modes of ordering F4-1 at 300 K, with medians weighted by the heat carried as particles
| Median frequency (THz) | Speed (km/s) | Lifetime (ps) | Mean free path (nm) |
| --- | --- | --- | --- |
| 4.3 | 1.58 | 0.56 | 1.0 |

Anharmonicity of ordering F4-1
| T (K) | Width ÷ frequency, capped at 100%, mean by heat capacity | Heat capacity in overdamped modes | Anharmonic share of the rms force |
| --- | --- | --- | --- |
| 100 | 6.8% | 0.1% | 25% |
| 300 | 19.0% | 0.2% | 56% |
| 600 | 37.3% | 0.7% | 74% |

Limits and warnings
The bar is the mean's alone, and covers the mesh and the range of the third-order constants, but those constants weren't tested against DFT for ordering F4-1. It doesn't cover the harmonic supercell's size, four-phonon scattering, the shift of frequencies with temperature or defects, which may matter more.
Ordering F4-49 gives no value. In the learned potential 0.36% of its harmonic modes are imaginary beyond 0.3i THz, down to 0.57i THz, in a supercell of 1260 atoms. Most of those modes are interpolated between the supercell's own wave vectors. At q = (−1/5, 2/5, 2/5) in the conventional cell's reciprocal axes, interpolation gives 0.57i THz, and a supercell that holds that wave vector gives 0.56i THz. So the structure may distort when cold. Values that start from harmonic phonons are given only where that share is at most 0.3%. Thermal motion may still hold the structure, which only dynamics can show.
In ordering F4-1 the modes' widths at 300 K average 19% of their frequencies, counting none as over 100%, and modes wider than their frequency hold 0.2% of the heat capacity. The theory takes the widths to be small, so the value is far rougher than its bar.
This is the lattice's part alone. If it is a metal, as in the DFT that relaxed it, the electrons carry heat too and scatter the phonons, and both are left out.
The potential has no spins, so magnetic order, its heat capacity and its coupling to the lattice are left out.
In ordering F4-1 56% of the rms force at 300 K isn't harmonic, so its values at that temperature and above are rough.
No separate long-range electric term is added to the phonons, so the splitting of longitudinal from transverse optical modes is missing at Γ and rough near it.
The values are for a perfect crystal, and assume that the phase survives at each temperature.
The terms between branches here have Lorentzian lines, which overstate the pairs of modes that lie far apart in frequency. So the values are probably somewhat too high, which the bar doesn't cover.

Wall time and hardware
The test of anharmonicity, the third-order constants and phono3py's three runs, in the learned potential, for ordering F4-1 (60 atoms in the cell): 2,358 s on one H100 and 20 CPU cores, both shared with up to five other calculations.




Further known sources of error: the Lorentzian lines, which overstate the terms between branches.